# The study of a defect for S24: Zn4HI7

Its self-consistent runs, the preliminary ones and those for corrections included. Energies and band edges depend on the cutoff and k-points, and different programs and functionals share no zero. A gap that is reported also takes in k-points off these meshes
| Program | Functional | Cutoff (eV) | Cell | Å³/atom | k-points | Energy (eV) | Band edges on its mesh (eV) | Pressure (GPa) | Largest force (eV/Å) |
| --- | --- | --- | --- | --- | --- | --- | --- | --- | --- |
| Our DFT code | r2scan+rvv10 | 500 | Zn8H2I14 | 35.831 | 7 | −132004.96786 | 3.2025 6.6894 | −0.130 | 0.0225 |
| Our DFT code | r2scan+rvv10 | 500 | Zn8H2I14 | 35.595 | 7 | −132004.97118 | 3.2829 6.7879 | 0.000 | 0.0004 |
| Our DFT code | r2scan+rvv10 | 500 | Zn8H2I14 | 35.595 | 18 | −132004.97297 | 3.2828 6.7879 | −0.001 | 0.0009 |
| Our DFT code | r2scan (the frozen core as stored) | 500 | Zn8H2I14 | 35.595 | 7 | −132044.06330 | 3.2932 6.8318 | 0.636 | 0.0137 |
| Our DFT code | r2scan (the frozen core as stored) | 500 | Zn8H2I14 | 35.595 | 18 | −132044.06499 | 3.2931 6.8318 | 0.635 | 0.0137 |
| Our DFT code | r2scan (the frozen core as stored) | 500 | Zn8H2I14 | 35.595 | 18 | −132044.06499 | 3.2931 6.8318 |  |  |
| Our DFT code | hse06 (the frozen core as stored) | 500 | Zn8H2I14 | 35.595 | 3 | −131843.71431 | 2.9218 7.0415 |  |  |
| Our DFT code | r2scan (the frozen core as stored) | 500 | Zn8H2I14 | 35.595 | 12 | −132044.06488 | 3.2931 6.8318 | 0.635 | 0.0137 |
| VASP | r2scan | 330 | Zn8H2I14 | 35.595 | 12 | −436.26134 |  | 0.542 | 0.0225 |
| VASP | r2scan+rvv10 | 330 | Zn8H2I14 | 35.595 | 12 | −429.59310 |  | −0.000 | 0.0285 |
| Our DFT code | r2scan | 500 | Zn8H2I14 | 35.595 | 7 | −132044.07862 | 3.2940 6.8339 | 0.637 | 0.0135 |
| Our DFT code | r2scan | 500 | Zn8H2I14 | 35.595 | 18 | −132044.08031 | 3.2939 6.8338 | 0.636 | 0.0137 |
| Our DFT code | r2scan | 500 | Zn8H2I14 | 35.595 | 7 | −132044.07862 | 3.2940 6.8339 |  |  |
| Our DFT code | r2scan | 500 | Zn8H2I14 | 35.595 | 10 | −132044.07862 | 3.2940 6.8338 |  |  |
| VASP | r2scan+rvv10 | 330 | Cu1 | 11.438 | 145 | −10.54021 |  | −0.856 | 0.0000 |
| VASP | r2scan+rvv10 | 330 | H2 | 764.940 | 1 | −6.78447 |  | −0.027 | 0.0323 |
| VASP | r2scan+rvv10 | 330 | Zn2 | 14.347 | 150 | −17.12665 |  | −1.318 | 0.0000 |
| Our DFT code | r2scan+rvv10 (spin) | 500 | Zn16I32 | 40.875 | 3 | −294054.61516 | 2.6645 6.1622 | −0.680 | 0.0307 |
| Our DFT code | r2scan+rvv10 | 500 | Zn16I32 | 36.257 | 3 | −294055.22134 | 4.1454 7.3950 | 0.023 | 0.0216 |
| Our DFT code | r2scan+rvv10 | 500 | Zn16I32 | 36.257 | 6 | −294055.22225 | 4.1454 7.3950 | 0.023 | 0.0214 |
| Our DFT code | r2scan+rvv10 (spin) | 500 | Zn7Cu1 | 13.597 | 20 | −29902.51441 |  | −1.654 | 0.0309 |
| Our DFT code | r2scan+rvv10 | 500 | Zn7Cu1 | 13.374 | 20 | −29902.65655 |  | 0.055 | 0.0139 |
| Our DFT code | r2scan+rvv10 (spin) | 420 | Zn7Cu1 | 13.374 | 40 | −29902.46717 |  | 0.186 | 0.0051 |
| Our DFT code | r2scan+rvv10 | 420 | Zn7Cu1 | 13.374 | 40 | −29902.46716 |  | 0.186 | 0.0050 |
| Our DFT code | r2scan+rvv10 | 500 | Zn7Cu1 | 13.374 | 84 | −29902.50254 |  | 0.182 | 0.0141 |
| Our DFT code | r2scan+rvv10 | 500 | Zn7Cu1 | 13.337 | 84 | −29902.59092 |  | −0.030 | 0.0002 |
| Our DFT code | r2scan+rvv10 (spin) | 420 | Zn7Cu1 | 13.374 | 40 | −29902.21180 |  | 0.705 | 0.0061 |
| Our DFT code | r2scan+rvv10 (spin) | 500 | Cu1Zn5 | 13.398 | 20 | −23253.41129 |  | −1.515 | 0.0422 |
| Our DFT code | r2scan+rvv10 | 500 | Cu1Zn5 | 13.180 | 28 | −23253.40524 |  | 0.098 | 0.0052 |
| Our DFT code | r2scan+rvv10 (spin) | 420 | Cu1Zn5 | 13.180 | 50 | −23253.42336 |  | 0.176 | 0.0283 |
| Our DFT code | r2scan+rvv10 | 420 | Cu1Zn5 | 13.180 | 50 | −23253.42336 |  | 0.176 | 0.0282 |
| Our DFT code | r2scan+rvv10 | 500 | Cu1Zn5 | 13.180 | 112 | −23253.43466 |  | 0.161 | 0.0193 |
| Our DFT code | r2scan+rvv10 (spin) | 420 | Cu1Zn5 | 13.180 | 50 | −23253.01087 |  | 1.219 | 0.0189 |

Its other runs
| Program | Run | Functional | Cutoff or basis | Atoms | k-mesh | Charge | Energy (eV) | Levels round the gap (eV) |
| --- | --- | --- | --- | --- | --- | --- | --- | --- |
| VASP | supercell | pbesol | 300 eV | 48 | one point |  | −109.85828 | 0.544 0.693 3.921 3.992 |
| VASP | supercell | pbesol | 300 eV | 48 | one point | -1 | −109.63765 | 1.394 1.543 3.846 4.008 |
| VASP | supercell | pbesol | 300 eV | 48 | one point | -1 | −109.50573 | 1.706 1.799 3.855 4.054 |
| VASP | supercell | pbesol | 300 eV | 48 | one point | +1 | −112.42327 | 0.660 0.786 3.096 3.578 |
| VASP | supercell | pbesol | 300 eV | 48 | one point | +1 | −111.99106 | 0.652 0.761 1.351 3.812 |
| VASP | supercell | pbesol | 300 eV | 48 | one point | +1 | −111.64703 | 0.575 0.641 0.796 3.954 |
| VASP | supercell | pbesol | 300 eV | 48 | one point | +1 | −111.62056 | 0.596 0.692 3.955 4.030; 0.567 0.595 0.740 0.919 |
| VASP | supercell | pbesol | 300 eV | 48 | one point | -3 | −103.34108 | 1.446 1.835 3.835 3.980 |
| VASP | supercell | pbesol | 300 eV | 48 | one point | -3 | −103.34401 | 1.448 1.837 3.843 3.982 |
| VASP | supercell | pbesol | 300 eV | 48 | one point | -3 | −103.34322 | 1.451 1.836 3.838 3.981 |
| VASP | supercell | pbesol | 300 eV | 48 | one point | -3 | −103.34496 | 1.446 1.838 3.834 3.977 |
| VASP | supercell | pbesol | 300 eV | 48 | one point | -1 | −109.63530 | 1.391 1.530 3.847 4.006 |
| VASP | supercell | pbesol | 300 eV | 48 | one point | -2 | −105.80904 | 1.404 3.783 3.957 4.080; 1.252 1.405 3.882 3.981 |
| VASP | supercell | pbesol | 300 eV | 48 | one point | -2 | −105.81217 | 1.396 3.770 3.958 4.063; 1.242 1.397 3.877 3.978 |
| VASP | supercell | pbesol | 300 eV | 48 | one point |  | −110.87571 | 0.655 0.798 3.949 4.032; 0.682 0.730 1.047 3.953 |
| VASP | supercell | pbesol | 300 eV | 48 | one point |  | −109.79352 | 0.797 2.575 3.724 3.983; 0.737 0.845 3.110 3.728 |
| VASP | supercell | pbesol | 300 eV | 48 | one point |  | −110.87343 | 0.656 0.799 3.949 4.031; 0.680 0.730 1.047 3.952 |
| VASP | supercell | r2scan+rvv10 | 330 eV | 48 | one point |  | −859.12525 | 0.333 0.482 4.203 4.279 |
| VASP | supercell | r2scan+rvv10 | 330 eV | 48 | one point | -1 | −858.08418 | 1.314 1.442 4.114 4.314 |
| VASP | supercell | r2scan+rvv10 | 330 eV | 48 | one point | +1 | −860.52567 | 0.450 0.589 3.116 3.862 |
| VASP | supercell | r2scan+rvv10 | 330 eV | 48 | one point |  | −859.26013 | 0.379 0.537 4.232 4.331; 0.448 0.507 0.969 4.235 |
